# A comparison of methods: RbMg2Tl4HgI10 (part 2 of 2)

The nominal charges in RbMg2Tl4HgI10 are Rb +1, Mg +2, Tl +1, Hg +1 and I -1.

VASP's OUTCAR for polymorph S639, relaxed in r2SCAN+D3(BJ)
  FREE ENERGIE OF THE ION-ELECTRON SYSTEM (eV)
  ---------------------------------------------------
  free  energy   TOTEN  =     -1102.13059603 eV
  energy  without entropy=    -1102.13059603  energy(sigma->0) =    -1102.13059603
 Edisp (eV)   -4.62057
  in kB      -0.38393    -0.37784    -1.39847    -0.15581     0.00706    -0.00627
  external pressure =       -0.72 kB  Pullay stress =        0.00 kB
 VOLUME and BASIS-vectors are now :
 -----------------------------------------------------------------------------
  energy-cutoff  :      600.00
  volume of cell :     1469.15
      direct lattice vectors                 reciprocal lattice vectors
    10.561341324  0.050941313  0.004203815     0.094600715  0.017446139  0.000196976
    -1.915200966 10.385086110 -0.001409882    -0.000464089  0.096206362  0.000125352
    -0.024627948 -0.017556025 13.382884258    -0.000029765  0.000004655  0.074722259
  length of vectors
    10.561465015 10.560208816 13.382918434     0.096196164  0.096207563  0.074722265

VASP's OUTCAR for polymorph S639, relaxed in r2SCAN+D4
  FREE ENERGIE OF THE ION-ELECTRON SYSTEM (eV)
  ---------------------------------------------------
  free  energy   TOTEN  =     -1101.13165660 eV
  energy  without entropy=    -1101.13165660  energy(sigma->0) =    -1101.13165660
  Edisp (eV):   -3.58130
  in kB      -0.44518    -0.46162    -1.45245    -0.10729     0.04372    -0.00425
  external pressure =       -0.79 kB  Pullay stress =        0.00 kB
 VOLUME and BASIS-vectors are now :
 -----------------------------------------------------------------------------
  energy-cutoff  :      600.00
  volume of cell :     1503.74
      direct lattice vectors                 reciprocal lattice vectors
    10.613704151  0.118066142  0.007707541     0.094031659  0.016723598  0.000168783
    -1.858931046 10.452248097 -0.004884801    -0.001062271  0.095484343  0.000150116
    -0.020459374 -0.021495803 13.528099470    -0.000053957  0.000024950  0.073920171
  length of vectors
    10.614363609 10.616267648 13.528132019     0.095507382  0.095490370  0.073920195

VASP's OUTCAR for polymorph S639, relaxed in r2SCAN+rVV10
  FREE ENERGIE OF THE ION-ELECTRON SYSTEM (eV)
  ---------------------------------------------------
  free  energy   TOTEN  =     -1086.13547549 eV
  energy  without entropy=    -1086.13547549  energy(sigma->0) =    -1086.13547549
  in kB      -0.25783    -0.33303    -1.55893    -0.08916    -0.00356     0.00005
  external pressure =       -0.72 kB  Pullay stress =        0.00 kB
 VOLUME and BASIS-vectors are now :
 -----------------------------------------------------------------------------
  energy-cutoff  :      600.00
  volume of cell :     1452.96
      direct lattice vectors                 reciprocal lattice vectors
    10.539078643  0.011358737  0.007535018     0.094865267  0.018055777  0.000318570
    -1.972333545 10.362526802  0.007758684    -0.000104132  0.096481586  0.000205387
    -0.039270332 -0.028357835 13.301337393    -0.000053679 -0.000066506  0.075180110
  length of vectors
    10.539087458 10.548560164 13.301425592     0.096568791  0.096481861  0.075180158

VASP's OUTCAR for MgI2, relaxed in r2SCAN+D3(BJ)
  FREE ENERGIE OF THE ION-ELECTRON SYSTEM (eV)
  ---------------------------------------------------
  free  energy   TOTEN  =       -57.35904594 eV
  energy  without entropy=      -57.35904594  energy(sigma->0) =      -57.35904594
 Edisp (eV)   -0.43003
  in kB      -0.54791    -0.54791    -0.06395    -0.00000     0.00000     0.00000
  external pressure =       -0.39 kB  Pullay stress =        0.00 kB
 VOLUME and BASIS-vectors are now :
 -----------------------------------------------------------------------------
  energy-cutoff  :      600.00
  volume of cell :      102.98
      direct lattice vectors                 reciprocal lattice vectors
     4.152397862  0.000000000  0.000000000     0.240824707  0.139040210 -0.000000000
    -2.076198931  3.596082035  0.000000000     0.000000000  0.278080419  0.000000000
     0.000000000  0.000000000  6.896399938     0.000000000 -0.000000000  0.145003191
  length of vectors
     4.152397862  4.152397862  6.896399938     0.278080419  0.278080419  0.145003191

VASP's OUTCAR for MgI2, relaxed in r2SCAN+D4
  FREE ENERGIE OF THE ION-ELECTRON SYSTEM (eV)
  ---------------------------------------------------
  free  energy   TOTEN  =       -57.23716442 eV
  energy  without entropy=      -57.23716442  energy(sigma->0) =      -57.23716442
  Edisp (eV):   -0.30246
  in kB      -0.62444    -0.62444    -0.12243    -0.00000     0.00000     0.00000
  external pressure =       -0.46 kB  Pullay stress =        0.00 kB
 VOLUME and BASIS-vectors are now :
 -----------------------------------------------------------------------------
  energy-cutoff  :      600.00
  volume of cell :      104.64
      direct lattice vectors                 reciprocal lattice vectors
     4.164097824  0.000000000  0.000000000     0.240148057  0.138649545 -0.000000000
    -2.082048912  3.606214499  0.000000000     0.000000000  0.277299090  0.000000000
     0.000000000  0.000000000  6.968303663     0.000000000 -0.000000000  0.143506949
  length of vectors
     4.164097824  4.164097824  6.968303663     0.277299090  0.277299090  0.143506949

VASP's OUTCAR for Tl4HgI6, relaxed in r2SCAN+D3(BJ)
  FREE ENERGIE OF THE ION-ELECTRON SYSTEM (eV)
  ---------------------------------------------------
  free  energy   TOTEN  =      -835.62469156 eV
  energy  without entropy=     -835.62469156  energy(sigma->0) =     -835.62469156
 Edisp (eV)   -3.21181
  in kB      -0.22127    -0.22127    -0.97654     0.00000     0.00000     0.00000
  external pressure =       -0.47 kB  Pullay stress =        0.00 kB
 VOLUME and BASIS-vectors are now :
 -----------------------------------------------------------------------------
  energy-cutoff  :      600.00
  volume of cell :      820.16
      direct lattice vectors                 reciprocal lattice vectors
     0.000000000  0.000000000  9.341839294     0.000000000  0.000000000  0.107045301
     9.369873500  0.000000000  0.000000000     0.106725027  0.000000000  0.000000000
     0.000000000  9.369873500  0.000000000     0.000000000  0.106725027  0.000000000
  length of vectors
     9.341839294  9.369873500  9.369873500     0.107045301  0.106725027  0.106725027

VASP's OUTCAR for Tl4HgI6, relaxed in r2SCAN+D4
  FREE ENERGIE OF THE ION-ELECTRON SYSTEM (eV)
  ---------------------------------------------------
  free  energy   TOTEN  =      -835.06611222 eV
  energy  without entropy=     -835.06611222  energy(sigma->0) =     -835.06611222
  Edisp (eV):   -2.60009
  in kB       0.11524     0.11524    -0.56828     0.00000     0.00000     0.00000
  external pressure =       -0.11 kB  Pullay stress =        0.00 kB
 VOLUME and BASIS-vectors are now :
 -----------------------------------------------------------------------------
  energy-cutoff  :      600.00
  volume of cell :      858.44
      direct lattice vectors                 reciprocal lattice vectors
     0.000000000  0.000000000  9.393141579     0.000000000  0.000000000  0.106460654
     9.559836336  0.000000000  0.000000000     0.104604301  0.000000000  0.000000000
     0.000000000  9.559836336  0.000000000     0.000000000  0.104604301  0.000000000
  length of vectors
     9.393141579  9.559836336  9.559836336     0.106460654  0.104604301  0.104604301

VASP's OUTCAR for Hg, relaxed in r2SCAN+D3(BJ)
  FREE ENERGIE OF THE ION-ELECTRON SYSTEM (eV)
  ---------------------------------------------------
  free  energy   TOTEN  =      -148.41765098 eV
  energy  without entropy=     -148.41407845  energy(sigma->0) =     -148.41586472
 Edisp (eV)   -0.58094
  in kB      -2.50776    -2.97118     3.76106    -4.46699    -1.00521     0.56643
  external pressure =       -0.57 kB  Pullay stress =        0.00 kB
 VOLUME and BASIS-vectors are now :
 -----------------------------------------------------------------------------
  energy-cutoff  :      600.00
  volume of cell :       76.48
      direct lattice vectors                 reciprocal lattice vectors
     3.048106577 -0.077743902  0.251479129     0.329277680  0.134357446  0.026928719
    -1.141185101  2.849897712 -0.265077391     0.002061147  0.359735491  0.086228409
     0.145171466 -2.167201245  9.037856426    -0.009101727  0.006812418  0.112425463
  length of vectors
     3.059450861  3.081312453  9.295196865     0.356652309  0.369931359  0.112998828

VASP's OUTCAR for Hg, relaxed in r2SCAN+D4
  FREE ENERGIE OF THE ION-ELECTRON SYSTEM (eV)
  ---------------------------------------------------
  free  energy   TOTEN  =      -148.25311069 eV
  energy  without entropy=     -148.24909281  energy(sigma->0) =     -148.25110175
  Edisp (eV):   -0.42499
  in kB       2.34406     3.49189     3.36814    -2.97886     0.61288    -0.38499
  external pressure =        3.07 kB  Pullay stress =        0.00 kB
 VOLUME and BASIS-vectors are now :
 -----------------------------------------------------------------------------
  energy-cutoff  :      600.00
  volume of cell :       77.37
      direct lattice vectors                 reciprocal lattice vectors
     3.008858160  0.055007244  0.289018124     0.328166339  0.117472146  0.021217400
    -1.003018863  2.848632685 -0.258182756    -0.014545317  0.353549755  0.084136586
     0.184328372 -2.160240784  9.109398758    -0.010824136  0.006293376  0.111488193
  length of vectors
     3.023207684  3.031074620  9.363854064     0.349203421  0.363714120  0.112189062

VASP's OUTCAR for MgTl4I6, relaxed in r2SCAN+D3(BJ)
  FREE ENERGIE OF THE ION-ELECTRON SYSTEM (eV)
  ---------------------------------------------------
  free  energy   TOTEN  =      -750.26968100 eV
  energy  without entropy=     -750.26968100  energy(sigma->0) =     -750.26968100
 Edisp (eV)   -3.12344
  in kB      -0.36024    -0.36024    -0.31071     0.00000    -0.00000     0.00000
  external pressure =       -0.34 kB  Pullay stress =        0.00 kB
 VOLUME and BASIS-vectors are now :
 -----------------------------------------------------------------------------
  energy-cutoff  :      600.00
  volume of cell :      810.58
      direct lattice vectors                 reciprocal lattice vectors
     9.068381679  0.000000000  0.000000000     0.110273259  0.000000000  0.000000000
     0.000000000  9.068381679  0.000000000     0.000000000  0.110273259  0.000000000
     0.000000000  0.000000000  9.856811582     0.000000000  0.000000000  0.101452685
  length of vectors
     9.068381679  9.068381679  9.856811582     0.110273259  0.110273259  0.101452685

VASP's OUTCAR for MgTl4I6, relaxed in r2SCAN+D4
  FREE ENERGIE OF THE ION-ELECTRON SYSTEM (eV)
  ---------------------------------------------------
  free  energy   TOTEN  =      -749.57175965 eV
  energy  without entropy=     -749.57175965  energy(sigma->0) =     -749.57175965
  Edisp (eV):   -2.39798
  in kB      -0.43880    -0.43880    -0.67321     0.00000     0.00000     0.00000
  external pressure =       -0.52 kB  Pullay stress =        0.00 kB
 VOLUME and BASIS-vectors are now :
 -----------------------------------------------------------------------------
  energy-cutoff  :      600.00
  volume of cell :      819.53
      direct lattice vectors                 reciprocal lattice vectors
     9.103653001  0.000000000  0.000000000     0.109846015  0.000000000  0.000000000
     0.000000000  9.103653001  0.000000000     0.000000000  0.109846015  0.000000000
     0.000000000  0.000000000  9.888541586     0.000000000  0.000000000  0.101127147
  length of vectors
     9.103653001  9.103653001  9.888541586     0.109846015  0.109846015  0.101127147

VASP's OUTCAR for RbMgI3, relaxed in r2SCAN+D3(BJ)
  FREE ENERGIE OF THE ION-ELECTRON SYSTEM (eV)
  ---------------------------------------------------
  free  energy   TOTEN  =      -407.15753950 eV
  energy  without entropy=     -407.15753950  energy(sigma->0) =     -407.15753950
 Edisp (eV)   -2.70658
  in kB      -0.05483    -0.60366    -0.14493     0.00000     0.00000     0.00000
  external pressure =       -0.27 kB  Pullay stress =        0.00 kB
 VOLUME and BASIS-vectors are now :
 -----------------------------------------------------------------------------
  energy-cutoff  :      600.00
  volume of cell :      744.76
      direct lattice vectors                 reciprocal lattice vectors
     0.000000000 -4.381950723  0.000000000     0.000000000 -0.228208865  0.000000000
   -10.226931910  0.000000000  0.000000000    -0.097781036  0.000000000  0.000000000
     0.000000000  0.000000000-16.619052256     0.000000000  0.000000000 -0.060171903
  length of vectors
     4.381950723 10.226931910 16.619052256     0.228208865  0.097781036  0.060171903

VASP's OUTCAR for RbMgI3, relaxed in r2SCAN+D4
  FREE ENERGIE OF THE ION-ELECTRON SYSTEM (eV)
  ---------------------------------------------------
  free  energy   TOTEN  =      -406.15958617 eV
  energy  without entropy=     -406.15958617  energy(sigma->0) =     -406.15958617
  Edisp (eV):   -1.68022
  in kB      -0.05442    -0.58858    -0.15489     0.00000     0.00000     0.00000
  external pressure =       -0.27 kB  Pullay stress =        0.00 kB
 VOLUME and BASIS-vectors are now :
 -----------------------------------------------------------------------------
  energy-cutoff  :      600.00
  volume of cell :      754.97
      direct lattice vectors                 reciprocal lattice vectors
     0.000000000 -4.397682538  0.000000000     0.000000000 -0.227392494  0.000000000
   -10.286880643  0.000000000  0.000000000    -0.097211199  0.000000000  0.000000000
     0.000000000  0.000000000-16.688622030     0.000000000  0.000000000 -0.059921065
  length of vectors
     4.397682538 10.286880643 16.688622030     0.227392494  0.097211199  0.059921065

VASP's OUTCAR for Rb2MgI4, relaxed in r2SCAN+D3(BJ)
  FREE ENERGIE OF THE ION-ELECTRON SYSTEM (eV)
  ---------------------------------------------------
  free  energy   TOTEN  =      -292.25453476 eV
  energy  without entropy=     -292.25453476  energy(sigma->0) =     -292.25453476
 Edisp (eV)   -1.56183
  in kB      -0.21292    -0.51163    -0.17130     0.00000     0.00000    -0.00299
  external pressure =       -0.30 kB  Pullay stress =        0.00 kB
 VOLUME and BASIS-vectors are now :
 -----------------------------------------------------------------------------
  energy-cutoff  :      600.00
  volume of cell :      630.65
      direct lattice vectors                 reciprocal lattice vectors
     8.054152917 -0.000000000  0.002075573     0.124148821 -0.000000000  0.041633798
     0.000000000  8.310441948  0.000000000     0.000000000  0.120330544  0.000000000
    -3.159443679  0.000000000  9.421220788    -0.000027351  0.000000000  0.106134185
  length of vectors
     8.054153184  8.310441948  9.936875037     0.130943892  0.120330544  0.106134188

VASP's OUTCAR for Rb2MgI4, relaxed in r2SCAN+D4
  FREE ENERGIE OF THE ION-ELECTRON SYSTEM (eV)
  ---------------------------------------------------
  free  energy   TOTEN  =      -291.69104074 eV
  energy  without entropy=     -291.69104074  energy(sigma->0) =     -291.69104074
  Edisp (eV):   -0.97852
  in kB      -0.19173    -0.44707    -0.14592     0.00000     0.00000     0.00606
  external pressure =       -0.26 kB  Pullay stress =        0.00 kB
 VOLUME and BASIS-vectors are now :
 -----------------------------------------------------------------------------
  energy-cutoff  :      600.00
  volume of cell :      641.05
      direct lattice vectors                 reciprocal lattice vectors
     8.104538338  0.000000000  0.005637519     0.123358854  0.000000000  0.041408580
     0.000000000  8.360463381  0.000000000     0.000000000  0.119610595  0.000000000
    -3.175056776  0.000000000  9.458700605    -0.000073524  0.000000000  0.105698087
  length of vectors
     8.104540298  8.360463381  9.977374538     0.130123316  0.119610595  0.105698112

VASP's OUTCAR for Rb2MgI4, relaxed in r2SCAN+rVV10
  FREE ENERGIE OF THE ION-ELECTRON SYSTEM (eV)
  ---------------------------------------------------
  free  energy   TOTEN  =      -287.3114372804 eV
  energy  without entropy=     -287.3114372804  energy(sigma->0) =     -287.31143728
  in kB       -0.2252238     -0.4843337     -0.1204802      0.0000000      0.0000000      0.0003461
  external PRESSURE =      -0.2766792 kB  Pullay stress =       0.0000000 kB
 VOLUME and BASIS-vectors are now :
 -----------------------------------------------------------------------------
  energy-cutoff  :      600.00
  volume of cell :      625.89
      direct lattice vectors                 reciprocal lattice vectors
     8.038613630  0.000000000 -0.019299883     0.124499068  0.000000000  0.041445940
     0.000000000  8.279330773  0.000000000     0.000000000  0.120782709  0.000000000
    -3.133192753  0.000000000  9.411768139     0.000255299  0.000000000  0.106334951
  length of vectors
     8.038636799  8.279330773  9.919590532     0.131216553  0.120782709  0.106335257

VASP's OUTCAR for Hg gas, relaxed in r2SCAN+D3(BJ)
  FREE ENERGIE OF THE ION-ELECTRON SYSTEM (eV)
  ---------------------------------------------------
  free  energy   TOTEN  =       -48.82505484 eV
  energy  without entropy=      -48.82505484  energy(sigma->0) =      -48.82505484
 Edisp (eV)   -0.00050
  in kB      -0.02071    -0.02031    -0.01994     0.00000     0.00000     0.00000
  external pressure =       -0.02 kB  Pullay stress =        0.00 kB
 VOLUME and BASIS-vectors are now :
 -----------------------------------------------------------------------------
  energy-cutoff  :      600.00
  volume of cell :     1441.88
      direct lattice vectors                 reciprocal lattice vectors
    11.000000000  0.000000000  0.000000000     0.090909091  0.000000000  0.000000000
     0.000000000 11.300000000  0.000000000     0.000000000  0.088495575  0.000000000
     0.000000000  0.000000000 11.600000000     0.000000000  0.000000000  0.086206897
  length of vectors
    11.000000000 11.300000000 11.600000000     0.090909091  0.088495575  0.086206897

VASP's OUTCAR for Hg gas, relaxed in r2SCAN+D4
  FREE ENERGIE OF THE ION-ELECTRON SYSTEM (eV)
  ---------------------------------------------------
  free  energy   TOTEN  =       -48.82503359 eV
  energy  without entropy=      -48.82503359  energy(sigma->0) =      -48.82503359
  Edisp (eV):   -0.00047
  in kB      -0.02064    -0.02024    -0.01989    -0.00000     0.00000     0.00000
  external pressure =       -0.02 kB  Pullay stress =        0.00 kB
 VOLUME and BASIS-vectors are now :
 -----------------------------------------------------------------------------
  energy-cutoff  :      600.00
  volume of cell :     1441.88
      direct lattice vectors                 reciprocal lattice vectors
    11.000000000  0.000000000  0.000000000     0.090909091  0.000000000  0.000000000
     0.000000000 11.300000000  0.000000000     0.000000000  0.088495575  0.000000000
     0.000000000  0.000000000 11.600000000     0.000000000  0.000000000  0.086206897
  length of vectors
    11.000000000 11.300000000 11.600000000     0.090909091  0.088495575  0.086206897

VASP's OUTCAR for Hg gas, relaxed in r2SCAN+rVV10
  FREE ENERGIE OF THE ION-ELECTRON SYSTEM (eV)
  ---------------------------------------------------
  free  energy   TOTEN  =       -47.9682319701 eV
  energy  without entropy=      -47.9682319701  energy(sigma->0) =      -47.96823197
  in kB       -0.0201136     -0.0195973     -0.0194192      0.0000000      0.0000000      0.0000000
  external PRESSURE =      -0.0197100 kB  Pullay stress =       0.0000000 kB
 VOLUME and BASIS-vectors are now :
 -----------------------------------------------------------------------------
  energy-cutoff  :      600.00
  volume of cell :     1441.88
      direct lattice vectors                 reciprocal lattice vectors
    11.000000000  0.000000000  0.000000000     0.090909091  0.000000000  0.000000000
     0.000000000 11.300000000  0.000000000     0.000000000  0.088495575  0.000000000
     0.000000000  0.000000000 11.600000000     0.000000000  0.000000000  0.086206897
  length of vectors
    11.000000000 11.300000000 11.600000000     0.090909091  0.088495575  0.086206897

VASP's OUTCAR for TlI, relaxed in r2SCAN+D3(BJ)
  FREE ENERGIE OF THE ION-ELECTRON SYSTEM (eV)
  ---------------------------------------------------
  free  energy   TOTEN  =       -79.40073402 eV
  energy  without entropy=      -79.40073402  energy(sigma->0) =      -79.40073402
 Edisp (eV)   -0.28513
  in kB      -1.54704    -1.54704    -1.54704    -0.00000     0.00000     0.00000
  external pressure =       -1.55 kB  Pullay stress =        0.00 kB
 VOLUME and BASIS-vectors are now :
 -----------------------------------------------------------------------------
  energy-cutoff  :      600.00
  volume of cell :       74.86
      direct lattice vectors                 reciprocal lattice vectors
     4.214460855 -0.000000000  0.000000000     0.237278275  0.000000000  0.000000000
     0.000000000  4.214460855  0.000000000     0.000000000  0.237278275 -0.000000000
     0.000000000  0.000000000  4.214460855    -0.000000000  0.000000000  0.237278275
  length of vectors
     4.214460855  4.214460855  4.214460855     0.237278275  0.237278275  0.237278275

VASP's OUTCAR for TlI, relaxed in r2SCAN+D4
  FREE ENERGIE OF THE ION-ELECTRON SYSTEM (eV)
  ---------------------------------------------------
  free  energy   TOTEN  =       -79.36381186 eV
  energy  without entropy=      -79.36381186  energy(sigma->0) =      -79.36381186
  Edisp (eV):   -0.24589
  in kB      -1.47335    -1.47335    -1.47335    -0.00000    -0.00000     0.00000
  external pressure =       -1.47 kB  Pullay stress =        0.00 kB
 VOLUME and BASIS-vectors are now :
 -----------------------------------------------------------------------------
  energy-cutoff  :      600.00
  volume of cell :       76.70
      direct lattice vectors                 reciprocal lattice vectors
     4.248845767  0.000000000  0.000000000     0.235358037  0.000000000  0.000000000
     0.000000000  4.248845767  0.000000000     0.000000000  0.235358037  0.000000000
     0.000000000  0.000000000  4.248845767     0.000000000  0.000000000  0.235358037
  length of vectors
     4.248845767  4.248845767  4.248845767     0.235358037  0.235358037  0.235358037

VASP's OUTCAR for TlI, relaxed in r2SCAN+rVV10
  FREE ENERGIE OF THE ION-ELECTRON SYSTEM (eV)
  ---------------------------------------------------
  free  energy   TOTEN  =       -78.3851689871 eV
  energy  without entropy=      -78.3851689871  energy(sigma->0) =      -78.38516899
  in kB       -1.5231722     -1.5231722     -1.5231722     -0.0000000     -0.0000000      0.0000000
  external PRESSURE =      -1.5231722 kB  Pullay stress =       0.0000000 kB
 VOLUME and BASIS-vectors are now :
 -----------------------------------------------------------------------------
  energy-cutoff  :      600.00
  volume of cell :       74.22
      direct lattice vectors                 reciprocal lattice vectors
     4.202490638  0.000000000  0.000000000     0.237954129  0.000000000  0.000000000
     0.000000000  4.202490638  0.000000000     0.000000000  0.237954129  0.000000000
     0.000000000  0.000000000  4.202490638     0.000000000  0.000000000  0.237954129
  length of vectors
     4.202490638  4.202490638  4.202490638     0.237954129  0.237954129  0.237954129

VASP's OUTCAR for HgI2 gas, relaxed in r2SCAN+D3(BJ)
  FREE ENERGIE OF THE ION-ELECTRON SYSTEM (eV)
  ---------------------------------------------------
  free  energy   TOTEN  =       -99.02154104 eV
  energy  without entropy=      -99.02154104  energy(sigma->0) =      -99.02154104
 Edisp (eV)   -0.02997
  in kB      -0.00511    -0.00523    -0.00489    -0.00133    -0.00155     0.00118
  external pressure =       -0.01 kB  Pullay stress =        0.00 kB
 VOLUME and BASIS-vectors are now :
 -----------------------------------------------------------------------------
  energy-cutoff  :      600.00
  volume of cell :     2863.75
      direct lattice vectors                 reciprocal lattice vectors
    13.575570000  0.000000000  0.000000000     0.073661732 -0.000000000 -0.000000000
     0.000000000 14.366480000  0.000000000     0.000000000  0.069606473 -0.000000000
     0.000000000  0.000000000 14.683420000     0.000000000 -0.000000000  0.068104025
  length of vectors
    13.575570000 14.366480000 14.683420000     0.073661732  0.069606473  0.068104025

VASP's OUTCAR for HgI2 gas, relaxed in r2SCAN+D4
  FREE ENERGIE OF THE ION-ELECTRON SYSTEM (eV)
  ---------------------------------------------------
  free  energy   TOTEN  =       -99.01502007 eV
  energy  without entropy=      -99.01502007  energy(sigma->0) =      -99.01502007
  Edisp (eV):   -0.02344
  in kB      -0.00610    -0.00619    -0.00571    -0.00138    -0.00165     0.00119
  external pressure =       -0.01 kB  Pullay stress =        0.00 kB
 VOLUME and BASIS-vectors are now :
 -----------------------------------------------------------------------------
  energy-cutoff  :      600.00
  volume of cell :     2863.75
      direct lattice vectors                 reciprocal lattice vectors
    13.575570000  0.000000000  0.000000000     0.073661732 -0.000000000 -0.000000000
     0.000000000 14.366480000  0.000000000     0.000000000  0.069606473 -0.000000000
     0.000000000  0.000000000 14.683420000     0.000000000 -0.000000000  0.068104025
  length of vectors
    13.575570000 14.366480000 14.683420000     0.073661732  0.069606473  0.068104025

VASP's OUTCAR for HgI2 gas, relaxed in r2SCAN+rVV10
  FREE ENERGIE OF THE ION-ELECTRON SYSTEM (eV)
  ---------------------------------------------------
  free  energy   TOTEN  =       -97.4444435554 eV
  energy  without entropy=      -97.4444435554  energy(sigma->0) =      -97.44444356
  in kB       -0.0062540     -0.0065678     -0.0060767     -0.0009020     -0.0010226      0.0007731
  external PRESSURE =      -0.0062995 kB  Pullay stress =       0.0000000 kB
 VOLUME and BASIS-vectors are now :
 -----------------------------------------------------------------------------
  energy-cutoff  :      600.00
  volume of cell :     2863.75
      direct lattice vectors                 reciprocal lattice vectors
    13.575570000  0.000000000  0.000000000     0.073661732 -0.000000000 -0.000000000
     0.000000000 14.366480000  0.000000000     0.000000000  0.069606473 -0.000000000
     0.000000000  0.000000000 14.683420000     0.000000000 -0.000000000  0.068104025
  length of vectors
    13.575570000 14.366480000 14.683420000     0.073661732  0.069606473  0.068104025
